# Powder patterns and thermal motion: CeV3SbF20, polymorph S8

DFT here is VASP in r²SCAN+rVV10.

The nominal charges in CeV3SbF20 are Ce +3, V +4, Sb +5 and F -1.

Conventional cell of polymorph S8 at 300 K, from DFT's static cell and the learned potential's expansion by zero-point and thermal motion together
| Space group | a (Å) | b | c | α (°) | β | γ |
| --- | --- | --- | --- | --- | --- | --- |
| P1 | 5.403 | 10.555 | 13.465 | 79.0 | 82.5 | 80.7 |

Its highest X-ray peaks from 2θ = 3.1° to 70°, simulated for a wavelength of 1.5406 Å and lines 0.12° wide, each given by the reflection that adds the most at its top, and how far the learned potential's own cell would shift that
| h k l | d (Å) | 2θ (°) | Peak's height (highest = 100) | Shift in 2θ (°) |
| --- | --- | --- | --- | --- |
| 0 1 1 | 8.870 | 9.96 | 100 | −0.09 |
| 0 2 0 | 5.128 | 17.28 | 56 | −0.15 |
| 0 1 3 | 4.310 | 20.59 | 75 | −0.03 |
| 1 −1 2 | 3.710 | 23.97 | 69 | 0.02 |
| 1 1 −2 | 3.674 | 24.21 | 55 | 0.06 |
| 0 3 −1 | 3.177 | 28.07 | 48 | −0.17 |

Mean square displacements in S8 at 300 K, in the learned potential (Å²)
| F | V | Sb | Ce |
| --- | --- | --- | --- |
| 0.0244 | 0.0121 | 0.0152 | 0.0115 |

Limits and warnings
Texture, absorption, anomalous scattering and diffuse scattering are left out.
The neutron pattern is the nuclei's alone, with no magnetic lines.
In S8 47% of the rms force at 600 K isn't harmonic, so its values at that temperature and above are rough.
No separate long-range electric term is added to the phonons, so the splitting of longitudinal from transverse optical modes is missing at Γ and rough near it.


DFT did not finish relaxing S8, so its peaks' angles, and their shifts in the learned potential's cell, are for a cell that isn't
  at DFT's minimum.



Relaxed in the learned potential, S8 has the same structure as S11, with no atom over 0.01 Å from its counterpart. So the thermal
  motion and expansion here are that one structure's, and can't tell those polymorphs apart.

Further known sources of error: the mesh of k-points or wave vectors.